# More states and competing phases in DFT: K4TlSb6AuO18

DFT here is VASP in r²SCAN+rVV10.

S1661, as DFT relaxed it:
P1; a 7.383, b 10.440, c 12.776, α 66.1, β 73.3, γ 89.8
K 0.720 0.136 0.998
K 0.412 0.292 0.164
K 0.581 0.452 0.839
K 0.465 0.778 0.668
K 0.094 0.454 0.333
K 0.562 0.449 0.334
K 0.753 0.634 0.513
K 0.903 0.775 0.182
Tl 0.164 0.077 0.983
Tl 0.216 0.053 0.554
Sb 0.917 0.294 0.165
Sb 0.085 0.459 0.834
Sb 0.246 0.631 0.998
Sb 0.746 0.625 0.000
Sb 0.590 0.963 0.828
Sb 0.753 0.130 0.498
Sb 0.925 0.294 0.665
Sb 0.425 0.300 0.662
Sb 0.252 0.633 0.497
Sb 0.416 0.796 0.165
Sb 0.584 0.963 0.332
Sb 0.084 0.963 0.331
Au 0.007 0.798 0.699
Au 0.092 0.949 0.821
O 0.260 0.568 0.869
O 0.737 0.437 0.128
O 0.867 0.564 0.871
O 0.126 0.441 0.127
O 0.496 0.948 0.996
O 0.998 0.307 0.998
O 0.299 0.353 0.797
O 0.095 0.151 0.198
O 0.912 0.353 0.795
O 0.702 0.153 0.202
O 0.995 0.701 0.998
O 0.496 0.560 0.998
O 0.937 0.231 0.536
O 0.425 0.114 0.793
O 0.538 0.236 0.534
O 0.816 0.097 0.795
O 0.166 0.619 0.667
O 0.672 0.978 0.663
O 0.966 0.027 0.458
O 0.754 0.811 0.865
O 0.573 0.023 0.463
O 0.361 0.826 0.866
O 0.675 0.364 0.664
O 0.177 0.227 0.663
O 0.591 0.904 0.201
O 0.076 0.775 0.462
O 0.203 0.903 0.201
O 0.465 0.774 0.462
O 0.834 0.284 0.331
O 0.334 0.644 0.331
O 0.627 0.687 0.129
O 0.433 0.491 0.536
O 0.238 0.689 0.128
O 0.043 0.485 0.536
O 0.331 0.034 0.336
O 0.833 0.892 0.334
K has 6 O at 2.56–2.77 Å; Tl has 5 or 6 O at 2.51–2.94 Å; Sb has 6 O at 1.96–2.03 Å; Au has 3 or 6 O at 2.32–2.85 Å.

The relaxation of S1661 on the coarser k-mesh, printed by the script:
step   energy/eV  volume/Å³  force/(eV/Å)  pressure/GPa  cycles
   1  -877.19807    839.462        0.1964         3.013      11
   2  -877.36192    853.827         0.078         0.175      14
   3  -877.36557    855.296        0.0432        -0.093      32
   4  -877.36566    855.138        0.0617        -0.079      17
   5  -877.36593    854.703        0.0526        -0.006      21
   6  -877.36646    854.346        0.0382         0.135      24
   7  -877.36704    855.044        0.0177        -0.054      19

VASP's OSZICAR for S1661, on the final 4×3×2 k-mesh:
       N       E                     dE             d eps       ncg     rms          rms(c)
DAV:   1    -0.877394749718E+03   -0.87739E+03   -0.11339E+01 17355   0.276E+01    0.668E+00
DAV:   2    -0.877352399468E+03    0.42350E-01   -0.13331E+00 18900   0.133E+01    0.425E+00
DAV:   3    -0.877363417535E+03   -0.11018E-01   -0.43730E-01 19170   0.658E+00    0.227E+00
DAV:   4    -0.877365160202E+03   -0.17427E-02   -0.89835E-02 19320   0.302E+00    0.916E-01
DAV:   5    -0.877365547335E+03   -0.38713E-03   -0.13711E-02 19305   0.718E-01    0.556E-01
DAV:   6    -0.877365115199E+03    0.43214E-03   -0.38120E-03 19140   0.521E-01    0.157E-01
DAV:   7    -0.877365084133E+03    0.31066E-04   -0.12024E-03 17790   0.302E-01    0.738E-02
DAV:   8    -0.877365122523E+03   -0.38389E-04   -0.40598E-04 15840   0.167E-01    0.373E-02
DAV:   9    -0.877365134897E+03   -0.12375E-04   -0.72934E-05 10260   0.917E-02
   1 F= -.87736513E+03 E0= -.87736513E+03  d E =-.460185E-27

K5Sb6AuO18, as DFT relaxed it:
P1; a 9.290, b 9.296, c 12.463, α 80.9, β 82.1, γ 60.2
K 0.663 0.104 0.715
K 0.947 0.024 0.223
K 0.335 0.764 0.710
K 0.318 0.425 0.791
K 0.334 0.228 0.235
K 0.657 0.760 0.785
K 0.405 0.816 0.270
K 0.994 0.087 0.787
K 0.616 0.360 0.263
K 0.993 0.441 0.713
Sb 0.684 0.812 0.496
Sb 0.014 0.809 0.505
Sb 0.965 0.730 0.995
Sb 0.635 0.059 0.001
Sb 0.353 0.467 0.507
Sb 0.686 0.466 0.510
Sb 0.636 0.393 0.991
Sb 0.308 0.724 0.999
Sb 0.020 0.138 0.501
Sb 0.350 0.136 0.510
Sb 0.302 0.060 0.993
Sb 0.969 0.387 0.000
Au 0.152 0.620 0.254
Au 0.833 0.595 0.251
O 0.207 0.051 0.599
O 0.491 0.558 0.418
O 0.879 0.585 0.089
O 0.486 0.952 0.412
O 0.713 0.204 0.902
O 0.774 0.874 0.904
O 0.206 0.655 0.595
O 0.940 0.993 0.597
O 0.835 0.916 0.087
O 0.774 0.610 0.412
O 0.491 0.975 0.090
O 0.117 0.802 0.907
O 0.872 0.723 0.594
O 0.157 0.230 0.417
O 0.553 0.251 0.088
O 0.153 0.610 0.415
O 0.380 0.873 0.902
O 0.442 0.542 0.902
O 0.879 0.321 0.599
O 0.612 0.660 0.592
O 0.502 0.580 0.086
O 0.436 0.279 0.417
O 0.166 0.629 0.090
O 0.781 0.476 0.902
O 0.538 0.392 0.604
O 0.826 0.899 0.409
O 0.219 0.915 0.087
O 0.819 0.279 0.416
O 0.043 0.539 0.909
O 0.111 0.209 0.901
O 0.545 0.988 0.597
O 0.275 0.322 0.602
O 0.161 0.245 0.088
O 0.107 0.944 0.412
O 0.828 0.299 0.086
O 0.447 0.142 0.903
K has 5 or 6 O at 2.53–3.14 Å; Sb has 6 O at 1.97–2.07 Å; Au has 2 O at 2.00–2.02 Å.

The relaxation of K5Sb6AuO18 on the coarser k-mesh, printed by the script:
step   energy/eV  volume/Å³  force/(eV/Å)  pressure/GPa  cycles
   1   -793.2507     908.48        0.3789         2.533      12
   2  -793.40137    919.506        0.0283         0.089      12
   3  -793.40231    920.065        0.0082         0.051      16

VASP's OSZICAR for K5Sb6AuO18, on the final 3×3×2 k-mesh:
       N       E                     dE             d eps       ncg     rms          rms(c)
DAV:   1    -0.793505010457E+03   -0.79351E+03   -0.10956E+01 11715   0.284E+01    0.572E+00
DAV:   2    -0.793408115206E+03    0.96895E-01   -0.14888E+00 13200   0.162E+01    0.430E+00
DAV:   3    -0.793408659338E+03   -0.54413E-03   -0.40221E-01 13200   0.594E+00    0.276E+00
DAV:   4    -0.793414725370E+03   -0.60660E-02   -0.83095E-02 13170   0.307E+00    0.112E+00
DAV:   5    -0.793416732261E+03   -0.20069E-02   -0.17603E-02 13200   0.113E+00    0.557E-01
DAV:   6    -0.793416208056E+03    0.52421E-03   -0.39072E-03 13200   0.618E-01    0.437E-01
DAV:   7    -0.793416098170E+03    0.10989E-03   -0.14070E-03 11355   0.271E-01    0.800E-02
DAV:   8    -0.793416049090E+03    0.49080E-04   -0.51185E-04 11295   0.296E-01    0.144E-01
DAV:   9    -0.793416061911E+03   -0.12821E-04   -0.29097E-04  9555   0.128E-01    0.342E-02
DAV:  10    -0.793416054397E+03    0.75142E-05   -0.27760E-05  5625   0.102E-01
   1 F= -.79341605E+03 E0= -.79341605E+03  d E =-.340110E-92

TlSb2AuO6, as DFT relaxed it:
P1; a 5.352, b 7.479, c 9.000, α 67.8, β 76.9, γ 74.5
Tl 0.985 0.644 0.820
Tl 0.447 0.986 0.539
Sb 0.248 0.591 0.407
Sb 0.256 0.929 0.076
Sb 0.756 0.101 0.904
Sb 0.759 0.421 0.572
Au 0.277 0.415 0.091
Au 0.762 0.264 0.237
O 0.389 0.558 0.603
O 0.803 0.375 0.800
O 0.377 0.191 0.997
O 0.196 0.646 0.176
O 0.625 0.853 0.990
O 0.630 0.453 0.364
O 0.879 0.071 0.114
O 0.300 0.866 0.302
O 0.880 0.675 0.497
O 0.707 0.145 0.679
O 0.130 0.337 0.480
O 0.128 0.964 0.876
Tl has 5 or 6 O at 2.54–3.12 Å; Sb has 6 O at 1.96–2.05 Å; Au has 2 O at 2.03–2.05 Å.

The relaxation of TlSb2AuO6 on the coarser k-mesh, printed by the script:
step   energy/eV  volume/Å³  force/(eV/Å)  pressure/GPa  cycles
   1  -398.96002    313.275        0.3659         2.703      13
   2   -399.0143    317.612        0.0378          0.11      14
   3  -399.01497    318.206        0.0185        -0.002      15

VASP's OSZICAR for TlSb2AuO6, on the final 5×4×3 k-mesh:
       N       E                     dE             d eps       ncg     rms          rms(c)
DAV:   1    -0.399948503745E+03   -0.39995E+03   -0.94090E+00 15052   0.595E+01    0.886E+00
DAV:   2    -0.399032013351E+03    0.91649E+00   -0.25762E+00 14740   0.403E+01    0.250E+00
DAV:   3    -0.398996081995E+03    0.35931E-01   -0.99250E-01 15500   0.137E+01    0.338E+00
DAV:   4    -0.399015620489E+03   -0.19538E-01   -0.15584E-01 15084   0.611E+00    0.213E+00
DAV:   5    -0.399014867405E+03    0.75308E-03   -0.31718E-02 15500   0.339E+00    0.337E-01
DAV:   6    -0.399014970017E+03   -0.10261E-03   -0.20985E-02 15468   0.209E+00    0.205E-01
DAV:   7    -0.399015607187E+03   -0.63717E-03   -0.72293E-03 15500   0.112E+00    0.309E-01
DAV:   8    -0.399015747298E+03   -0.14011E-03   -0.14880E-03 15468   0.414E-01    0.370E-01
DAV:   9    -0.399015852027E+03   -0.10473E-03   -0.52665E-04 12644   0.238E-01    0.391E-01
DAV:  10    -0.399015961087E+03   -0.10906E-03   -0.35424E-04 13796   0.219E-01    0.329E-01
DAV:  11    -0.399015696411E+03    0.26468E-03   -0.19944E-04 12100   0.318E-01    0.217E-01
DAV:  12    -0.399015561227E+03    0.13518E-03   -0.32802E-04 14396   0.241E-01    0.116E-01
DAV:  13    -0.399015570716E+03   -0.94891E-05   -0.52534E-05 10076   0.100E-01    0.121E-01
DAV:  14    -0.399015568304E+03    0.24115E-05   -0.43292E-06  6548   0.494E-02
   1 F= -.39901557E+03 E0= -.39901557E+03  d E =-.717063E-94

KTlSb2O7, as DFT relaxed it:
Imma; a 7.316, b 10.708, c 7.295, α 90.0, β 90.0, γ 90.0
K 4d 0.250 0.250 0.750
Tl 4b 0.000 0.000 0.500
Sb 4c 0.250 0.250 0.250
Sb 4a 0.000 0.000 0.000
O 16j 0.200 0.119 0.064
O 4e 0.000 0.250 0.354
O 8h 0.000 0.075 0.754
K has 8 O at 2.62–2.71 Å; Tl has 2 O at 2.02 Å; Sb has 6 O at 1.97–2.00 Å.

The relaxation of KTlSb2O7 on the coarser k-mesh, printed by the script:
step   energy/eV  volume/Å³  force/(eV/Å)  pressure/GPa  cycles
   1  -338.10381    279.963        0.2058         3.706      12
   2  -338.17436     285.27        0.0123         0.276      14
   3   -338.1748    285.723        0.0021        -0.013      26

VASP's OSZICAR for KTlSb2O7, on the final 4×4×5 k-mesh:
       N       E                     dE             d eps       ncg     rms          rms(c)
DAV:   1    -0.338392315503E+03   -0.33839E+03   -0.48137E+00 19664   0.387E+01    0.452E+00
DAV:   2    -0.338182177980E+03    0.21014E+00   -0.73279E-01 19640   0.211E+01    0.156E+00
DAV:   3    -0.338184738377E+03   -0.25604E-02   -0.30634E-01 19568   0.813E+00    0.104E+00
DAV:   4    -0.338187107405E+03   -0.23690E-02   -0.37856E-02 19680   0.213E+00    0.123E+00
DAV:   5    -0.338189745400E+03   -0.26380E-02   -0.78532E-03 19680   0.147E+00    0.976E-01
DAV:   6    -0.338187490304E+03    0.22551E-02   -0.11562E-02 19680   0.139E+00    0.152E+00
DAV:   7    -0.338187440823E+03    0.49482E-04   -0.38401E-03 19208   0.129E+00    0.675E-01
DAV:   8    -0.338187574669E+03   -0.13385E-03   -0.70369E-04 19600   0.256E-01    0.859E-01
DAV:   9    -0.338187570659E+03    0.40095E-05   -0.10966E-04 14592   0.172E-01    0.774E-01
DAV:  10    -0.338187485760E+03    0.84899E-04   -0.34588E-04 18360   0.346E-01    0.219E-01
DAV:  11    -0.338187482800E+03    0.29596E-05   -0.57609E-05 14472   0.943E-02
   1 F= -.33818748E+03 E0= -.33818748E+03  d E =-.102844E-22

KSb3O8, as DFT relaxed it:
P-1; a 6.664, b 6.935, c 7.584, α 76.2, β 64.1, γ 78.6
K 2i 0.017 0.263 0.308
Sb 2i 0.618 0.875 0.308
Sb 2i 0.206 0.796 0.158
Sb 2i 0.448 0.561 0.804
O 2i 0.466 0.314 0.018
O 2i 0.764 0.467 0.670
O 2i 0.768 0.953 0.024
O 2i 0.535 0.170 0.384
O 2i 0.683 0.091 0.687
O 2i 0.101 0.133 0.662
O 2i 0.151 0.659 0.982
O 2i 0.329 0.414 0.690
K has 11 O at 2.66–3.18 Å; Sb has 6 O at 1.92–2.16 Å.

The relaxation of KSb3O8 on the coarser k-mesh, printed by the script:
step   energy/eV  volume/Å³  force/(eV/Å)  pressure/GPa  cycles
   1  -300.42936    298.751        0.3785         3.843      11
   2  -300.50751    303.456        0.0264         0.273      16
   3  -300.50677    304.434        0.0318        -0.088      13

VASP's OSZICAR for KSb3O8, on the final 4×4×4 k-mesh:
       N       E                     dE             d eps       ncg     rms          rms(c)
DAV:   1    -0.301070919998E+03   -0.30107E+03   -0.75686E+00 18464   0.540E+01    0.583E+00
DAV:   2    -0.300504180704E+03    0.56674E+00   -0.18243E+00 18528   0.375E+01    0.138E+00
DAV:   3    -0.300514660682E+03   -0.10480E-01   -0.58419E-01 18864   0.998E+00    0.113E+00
DAV:   4    -0.300517789721E+03   -0.31290E-02   -0.57856E-02 18792   0.332E+00    0.127E+00
DAV:   5    -0.300521842454E+03   -0.40527E-02   -0.13268E-02 18864   0.308E+00    0.513E-01
DAV:   6    -0.300518748399E+03    0.30941E-02   -0.83480E-03 18280   0.198E+00    0.277E-01
DAV:   7    -0.300518393631E+03    0.35477E-03   -0.36228E-03 18848   0.117E+00    0.152E-01
DAV:   8    -0.300518449351E+03   -0.55720E-04   -0.48253E-04 18288   0.278E-01    0.162E-01
DAV:   9    -0.300518455130E+03   -0.57785E-05   -0.98431E-05 12512   0.279E-01    0.959E-02
DAV:  10    -0.300518457391E+03   -0.22613E-05   -0.79854E-05 13848   0.216E-01    0.420E-02
DAV:  11    -0.300518462177E+03   -0.47857E-05   -0.19190E-05  9592   0.974E-02
   1 F= -.30051846E+03 E0= -.30051846E+03  d E =-.763272E-12

KSb2AuO6, as DFT relaxed it:
P1; a 5.327, b 8.934, c 9.941, α 83.3, β 84.7, γ 80.2
K 0.232 0.267 0.243
K 0.221 0.887 0.859
K 0.757 0.079 0.133
Sb 0.577 0.275 0.787
Sb 0.023 0.394 0.899
Sb 0.904 0.623 0.107
Sb 0.346 0.733 0.220
Sb 0.243 0.946 0.452
Sb 0.702 0.058 0.559
Au 0.646 0.663 0.666
Au 0.720 0.451 0.444
Au 0.194 0.560 0.563
O 0.746 0.272 0.594
O 0.861 0.407 0.087
O 0.701 0.473 0.801
O 0.353 0.273 0.958
O 0.239 0.387 0.720
O 0.890 0.202 0.883
O 0.066 0.605 0.920
O 0.183 0.739 0.414
O 0.037 0.817 0.121
O 0.684 0.620 0.288
O 0.575 0.741 0.051
O 0.215 0.544 0.207
O 0.389 0.939 0.261
O 0.547 0.069 0.748
O 0.388 0.133 0.467
O 0.027 0.942 0.624
O 0.919 0.067 0.386
O 0.570 0.860 0.543
K has 6 O at 2.44–3.08 Å; Sb has 6 O at 1.96–2.05 Å; Au has 2 O at 2.03–2.06 Å.

The relaxation of KSb2AuO6 on the coarser k-mesh, printed by the script:
step   energy/eV  volume/Å³  force/(eV/Å)  pressure/GPa  cycles
   1  -471.47643    456.056        0.3926         2.771      12
   2  -471.48759    465.231        0.3856         1.442      15
   3  -471.56087    461.962        0.0467         0.112      15
   4  -471.56241    461.748        0.0255         0.071      15

VASP's OSZICAR for KSb2AuO6, on the final 5×3×3 k-mesh:
       N       E                     dE             d eps       ncg     rms          rms(c)
DAV:   1    -0.471829124012E+03   -0.47183E+03   -0.73121E+00 15920   0.354E+01    0.590E+00
DAV:   2    -0.471564447571E+03    0.26468E+00   -0.10432E+00 15640   0.246E+01    0.433E+00
DAV:   3    -0.471554720408E+03    0.97272E-02   -0.46440E-01 16192   0.855E+00    0.265E+00
DAV:   4    -0.471560123122E+03   -0.54027E-02   -0.98713E-02 16184   0.535E+00    0.147E+00
DAV:   5    -0.471562770634E+03   -0.26475E-02   -0.19487E-02 16192   0.185E+00    0.549E-01
DAV:   6    -0.471562324552E+03    0.44608E-03   -0.48194E-03 16192   0.965E-01    0.428E-01
DAV:   7    -0.471562292897E+03    0.31655E-04   -0.15811E-03 16176   0.468E-01    0.116E-01
DAV:   8    -0.471562189192E+03    0.10371E-03   -0.55050E-04 14648   0.474E-01    0.105E-01
DAV:   9    -0.471562198673E+03   -0.94809E-05   -0.34199E-04 12440   0.200E-01    0.398E-02
DAV:  10    -0.471562203786E+03   -0.51134E-05   -0.69429E-05  9696   0.122E-01
   1 F= -.47156220E+03 E0= -.47156220E+03  d E =-.147698E-21

SbAuO4, as DFT relaxed it:
P21/c; a 5.706, b 4.650, c 5.332, α 90.0, β 104.2, γ 90.0
Sb 2a 0.000 0.000 0.000
Au 2d 0.500 0.000 0.500
O 4e 0.349 0.344 0.642
O 4e 0.113 0.672 0.218
Sb has 6 O at 1.93–2.08 Å; Au has 4 O at 2.03–2.05 Å.

The relaxation of SbAuO4 on the coarser k-mesh, printed by the script:
step   energy/eV  volume/Å³  force/(eV/Å)  pressure/GPa  cycles
   1  -206.77617    133.948         0.179         5.396       9
   2  -206.82955    136.891         0.021         0.251      14
   3  -206.82976    137.143        0.0092        -0.018      11

VASP's OSZICAR for SbAuO4, on the final 5×5×4 k-mesh:
       N       E                     dE             d eps       ncg     rms          rms(c)
DAV:   1    -0.206805800966E+03   -0.20681E+03   -0.29766E+00  9552   0.258E+01    0.720E+00
DAV:   2    -0.206824581534E+03   -0.18781E-01   -0.28325E-01  9952   0.756E+00    0.401E+00
DAV:   3    -0.206829023205E+03   -0.44417E-02   -0.38432E-02 10032   0.429E+00    0.119E+00
DAV:   4    -0.206829735819E+03   -0.71261E-03   -0.58472E-03 10032   0.976E-01    0.234E-01
DAV:   5    -0.206829657947E+03    0.77872E-04   -0.88779E-04 10016   0.619E-01    0.193E-01
DAV:   6    -0.206829635904E+03    0.22043E-04   -0.19391E-04  9920   0.249E-01    0.495E-02
DAV:   7    -0.206829633644E+03    0.22599E-05   -0.29827E-05  7072   0.108E-01
   1 F= -.20682963E+03 E0= -.20682963E+03  d E =-.782140E-67
